# Inelastic neutron scattering: K3RbV8Ag3AuO24, polymorph S731

The nominal charges in K3RbV8Ag3AuO24 are K +1, Rb +1, V +5, Ag +1, Au +1 and O -2.

Inelastic neutron scattering of polymorph S731: peaks of a powder's coherent one-phonon spectrum at 20 K, from the learned potential's phonons, averaged over Q from 2 to 10 1/Å
A peak is a bin, 1.30 meV wide, that stands over three combined standard errors above the dip between it and any higher one. The search starts after the first bin that lies wholly above 0.1 THz, and at most the ten highest are listed.
| Energy (meV) | THz | S (fm² per meV and atom) | Standard error of S over ten batches of directions |
| --- | --- | --- | --- |
| 3.2 | 0.78 | 0.2693 | ±0.0048 |
| 27.8 | 6.73 | 0.0697 | ±0.0009 |
| 34.3 | 8.30 | 0.0162 | ±0.0005 |
| 40.8 | 9.87 | 0.0484 | ±0.0005 |
| 47.3 | 11.43 | 0.0261 | ±0.0003 |
| 51.2 | 12.37 | 0.0129 | ±0.0003 |
| 55.0 | 13.31 | 0.0127 | ±0.0003 |
| 64.1 | 15.50 | 0.0121 | ±0.0003 |
| 118.5 | 28.66 | 0.0122 | ±0.0002 |
| 121.1 | 29.28 | 0.0113 | ±0.0002 |

Limits and warnings
The bars cover the sampling alone. Incoherent scattering, absorption, scattering by several phonons and the modes' widths are left out, as is which Q and E an instrument can reach.
With the force constants interpolated between the supercell's own wave vectors, S731 has imaginary modes down to 0.45i THz, which are left out of any sum that meets them. At q = (2/11, −1/11, −2/11) in the conventional cell's reciprocal axes, interpolation gives 0.45i THz, and a supercell that holds that wave vector gives 0.28 THz. So that mode is an artefact of the interpolation. False softness tends to overstate the atoms' thermal motion, and makes other values that hang on the lowest modes less sure.
In S731 40% of the rms force at 300 K isn't harmonic, so its values at that temperature and above are rough.
No separate long-range electric term is added to the phonons, so the splitting of longitudinal from transverse optical modes is missing at Γ and rough near it.

Wall time and hardware
The phonons, the pair distributions and the neutron spectra together, in the learned potential, for S731 (40 atoms in the cell): 69 s on one H100 and 20 CPU cores, both shared with up to five other calculations.


Relaxed in the learned potential, S731 has the same structure as S751, with no atom over 0.01 Å from its counterpart. So these
  values are that one structure's, and can't tell those polymorphs apart.